# A search for the first reaction for F3-1: Zn5SbSe4SCl3

Its self-consistent runs, the preliminary ones and those for corrections included. Energies and band edges depend on the cutoff and k-points, and different programs and functionals share no zero
| Program | Functional | Cutoff (eV) | Cell | Å³/atom | k-points | Energy (eV) | Pressure (GPa) | Largest force (eV/Å) |
| --- | --- | --- | --- | --- | --- | --- | --- | --- |
| VASP | r2scan+rvv10 (spin) | 500 | Zn2Cl4 | 25.103 | 9 | −48.35465 |  | 0.0383 |
| VASP | r2scan+rvv10 | 600 | Zn2Cl4 | 23.543 | 6 | −48.38713 | 0.011 | 0.0022 |
| VASP | r2scan+rvv10 | 600 | Zn2Cl4 | 23.543 | 24 | −48.38867 | 0.083 | 0.0031 |
| VASP | r2scan+rvv10 (spin) | 500 | Zn1S1 | 19.557 | 10 | −18.26099 |  | 0.0000 |
| VASP | r2scan+rvv10 | 600 | Zn1S1 | 19.424 | 8 | −18.22791 | 0.002 | 0.0000 |
| VASP | r2scan+rvv10 | 600 | Zn1S1 | 19.424 | 29 | −18.27162 | −0.168 | 0.0000 |
| VASP | r2scan+rvv10 (spin) | 500 | Sb8Se12 | 29.116 | 8 | −378.35969 |  | 0.1003 |
| VASP | r2scan+rvv10 | 600 | Sb8Se12 | 28.109 | 4 | −378.30953 | −0.009 | 0.0081 |
| VASP | r2scan+rvv10 | 600 | Sb8Se12 | 28.109 | 15 | −378.35303 | −0.016 | 0.0718 |
| VASP | r2scan+rvv10 (spin) | 500 | Zn1Se1 | 22.706 | 10 | −24.29481 |  | 0.0000 |
| VASP | r2scan+rvv10 | 600 | Zn1Se1 | 22.578 | 8 | −24.25036 | −0.082 | 0.0000 |
| VASP | r2scan+rvv10 | 600 | Zn1Se1 | 22.578 | 22 | −24.31067 | −0.238 | 0.0000 |
| VASP | r2scan+rvv10 | 600 | O1H2 | 650.000 | 1 | −15.06425 | −0.002 | 0.0013 |
| VASP | r2scan+rvv10 | 600 | O1H2 | 650.000 | 1 | −15.06426 | −0.002 | 0.0012 |
| VASP | r2scan+rvv10 (spin) | 500 | H24O12 | 7.553 | 6 | −189.25167 |  | 0.1471 |
| VASP | r2scan+rvv10 | 600 | H24O12 | 7.623 | 6 | −189.36404 | 0.038 | 0.0118 |
| VASP | r2scan+rvv10 | 600 | H24O12 | 7.623 | 16 | −189.36341 | −0.243 | 0.0126 |
| VASP | r2scan+rvv10 (spin) | 500 | H24O12 | 7.799 | 6 | −189.14530 |  | 0.1302 |
| VASP | r2scan+rvv10 | 600 | H24O12 | 7.701 | 6 | −189.29031 | 0.011 | 0.0062 |
| VASP | r2scan+rvv10 | 600 | H24O12 | 7.701 | 18 | −189.29003 | −0.193 | 0.0065 |
| VASP | r2scan+rvv10 (spin) | 500 | H8O4 | 6.227 | 12 | −63.04217 |  | 0.1829 |
| VASP | r2scan+rvv10 | 600 | H8O4 | 6.065 | 12 | −63.09342 | 0.128 | 0.0228 |
| VASP | r2scan+rvv10 | 600 | H8O4 | 6.065 | 40 | −63.09315 | −0.150 | 0.0230 |
| VASP | r2scan+rvv10 (spin) | 500 | Zn4H24Cl8O12 | 13.133 | 5 | −285.93517 |  | 0.4181 |
| VASP | r2scan+rvv10 | 600 | Zn4H24Cl8O12 | 11.722 | 5 | −286.43482 | 0.008 | 0.0312 |
| VASP | r2scan+rvv10 | 600 | Zn4H24Cl8O12 | 11.741 | 5 | −286.43616 | −0.024 | 0.0121 |
| VASP | r2scan+rvv10 | 600 | Zn4H24Cl8O12 | 11.741 | 21 | −286.43733 | −0.060 | 0.0119 |
| VASP | r2scan+rvv10 (spin) | 500 | Zn12Cl24 | 26.457 | 4 | −289.82861 |  | 0.0721 |
| VASP | r2scan+rvv10 | 600 | Zn12Cl24 | 23.928 | 3 | −290.22996 | 0.005 | 0.0191 |
| VASP | r2scan+rvv10 | 600 | Zn12Cl24 | 23.928 | 11 | −290.23431 | 0.042 | 0.0180 |
| VASP | r2scan+rvv10 (spin) | 500 | Zn5Se4S1 | 22.088 | 5 | −115.35678 |  | 0.0807 |
| VASP | r2scan+rvv10 | 600 | Zn5Se4S1 | 21.875 | 4 | −115.29045 | −0.047 | 0.0010 |
| VASP | r2scan+rvv10 | 600 | Zn5Se4S1 | 21.875 | 16 | −115.43449 | −0.145 | 0.0168 |
